# A comparison of methods: Ti6Sn2PbBr36 (part 2 of 2)

The nominal charges in Ti6Sn2PbBr36 are Ti +4, Sn +4, Pb +4 and Br -1.

VASP's OUTCAR for polymorph S291, relaxed in r2SCAN+D3(BJ)
  FREE ENERGIE OF THE ION-ELECTRON SYSTEM (eV)
  ---------------------------------------------------
  free  energy   TOTEN  =      -729.90047042 eV
  energy  without entropy=     -729.90047042  energy(sigma->0) =     -729.90047042
 Edisp (eV)   -4.70511
  in kB      -1.89357    -2.05500    -2.05556    -0.00280     0.00759     0.01352
  external pressure =       -2.00 kB  Pullay stress =        0.00 kB
 VOLUME and BASIS-vectors are now :
 -----------------------------------------------------------------------------
  energy-cutoff  :      600.00
  volume of cell :     1599.97
      direct lattice vectors                 reciprocal lattice vectors
     9.737220837  0.000003751 -0.000741807     0.102698713  0.000016981  0.000059963
    -0.002277617 13.774078238  0.000253474     0.000003165  0.072599369  0.041909123
    -0.005826521 -6.886276969 11.929130040     0.000006386 -0.000001542  0.083827523
  length of vectors
     9.737220865 13.774078429 13.774069404     0.102698732  0.083827459  0.083827523

VASP's OUTCAR for polymorph S291, relaxed in r2SCAN+D4
  FREE ENERGIE OF THE ION-ELECTRON SYSTEM (eV)
  ---------------------------------------------------
  free  energy   TOTEN  =      -729.02762005 eV
  energy  without entropy=     -729.02762005  energy(sigma->0) =     -729.02762005
  Edisp (eV):   -3.74557
  in kB      -1.29603    -1.41354    -1.41545     0.03045    -0.01138     0.00902
  external pressure =       -1.38 kB  Pullay stress =        0.00 kB
 VOLUME and BASIS-vectors are now :
 -----------------------------------------------------------------------------
  energy-cutoff  :      600.00
  volume of cell :     1633.21
      direct lattice vectors                 reciprocal lattice vectors
     9.808842234 -0.003380772 -0.000863152     0.101948854  0.000052062  0.000060747
    -0.007080872 13.862294436  0.003079929     0.000028522  0.072128900  0.041608247
    -0.003618274 -6.927931305 12.009738674     0.000007320 -0.000018494  0.083255092
  length of vectors
     9.808842855 13.862296586 13.864705849     0.101948886  0.083269594  0.083255095

VASP's OUTCAR for polymorph S291, relaxed in r2SCAN+rVV10
  FREE ENERGIE OF THE ION-ELECTRON SYSTEM (eV)
  ---------------------------------------------------
  free  energy   TOTEN  =      -713.69098113 eV
  energy  without entropy=     -713.69098113  energy(sigma->0) =     -713.69098113
  in kB      -1.18537    -1.33912    -1.33340     0.00117     0.00995     0.01026
  external pressure =       -1.29 kB  Pullay stress =        0.00 kB
 VOLUME and BASIS-vectors are now :
 -----------------------------------------------------------------------------
  energy-cutoff  :      600.00
  volume of cell :     1568.39
      direct lattice vectors                 reciprocal lattice vectors
     9.673964521  0.001872940 -0.000827337     0.103370233  0.000037151  0.000043651
    -0.004916620 13.681119942 -0.000854295    -0.000010544  0.073096062  0.042185300
    -0.002546297 -6.839282208 11.850681860     0.000007216  0.000005272  0.084386374
  length of vectors
     9.673964738 13.681120852 13.682633086     0.103370249  0.084395698  0.084386375

VASP's OUTCAR for SnBr4, relaxed in r2SCAN+D3(BJ)
  FREE ENERGIE OF THE ION-ELECTRON SYSTEM (eV)
  ---------------------------------------------------
  free  energy   TOTEN  =      -328.66766664 eV
  energy  without entropy=     -328.66766664  energy(sigma->0) =     -328.66766664
 Edisp (eV)   -2.04742
  in kB      -0.11419    -0.04723    -0.12460     0.00000     0.00000     0.00165
  external pressure =       -0.10 kB  Pullay stress =        0.00 kB
 VOLUME and BASIS-vectors are now :
 -----------------------------------------------------------------------------
  energy-cutoff  :      600.00
  volume of cell :      729.65
      direct lattice vectors                 reciprocal lattice vectors
     0.000000000 -6.949932826  0.000000000     0.000000000 -0.143886283  0.000000000
   -10.302962621  0.000000000  0.009837377    -0.097079158  0.000000000 -0.020628819
     2.165747266  0.000000000-10.191999884    -0.000093701  0.000000000 -0.098136082
  length of vectors
     6.949932826 10.302967317 10.419564427     0.143886283  0.099246718  0.098136126

VASP's OUTCAR for SnBr4, relaxed in r2SCAN+D4
  FREE ENERGIE OF THE ION-ELECTRON SYSTEM (eV)
  ---------------------------------------------------
  free  energy   TOTEN  =      -328.36691530 eV
  energy  without entropy=     -328.36691530  energy(sigma->0) =     -328.36691530
  Edisp (eV):   -1.71601
  in kB       0.09153     0.02814     0.10748     0.00000     0.00000     0.00587
  external pressure =        0.08 kB  Pullay stress =        0.00 kB
 VOLUME and BASIS-vectors are now :
 -----------------------------------------------------------------------------
  energy-cutoff  :      600.00
  volume of cell :      741.74
      direct lattice vectors                 reciprocal lattice vectors
    -0.000000000 -6.984761655  0.000000000     0.000000000 -0.143168808  0.000000000
   -10.359286637 -0.000000000  0.014901159    -0.096561307  0.000000000 -0.020552359
     2.182538449  0.000000000-10.254237369    -0.000140320  0.000000000 -0.097550526
  length of vectors
     6.984761655 10.359297354 10.483933332     0.143168808  0.098724290  0.097550627

VASP's OUTCAR for SnBr4, relaxed in r2SCAN+rVV10
  FREE ENERGIE OF THE ION-ELECTRON SYSTEM (eV)
  ---------------------------------------------------
  free  energy   TOTEN  =      -321.25248749 eV
  energy  without entropy=     -321.25248749  energy(sigma->0) =     -321.25248749
  in kB       0.13638     0.06892     0.23693     0.00000     0.00000     0.05990
  external pressure =        0.15 kB  Pullay stress =        0.00 kB
 VOLUME and BASIS-vectors are now :
 -----------------------------------------------------------------------------
  energy-cutoff  :      600.00
  volume of cell :      713.27
      direct lattice vectors                 reciprocal lattice vectors
     0.000000000 -6.902066340  0.000000000    -0.000000000 -0.144884148  0.000000000
   -10.225533895  0.000000000 -0.016089318    -0.097761582 -0.000000000 -0.020860237
     2.155723152 -0.000000000-10.102804781     0.000155691  0.000000000 -0.098949192
  length of vectors
     6.902066340 10.225546553 10.330237497     0.144884148  0.099962375  0.098949315

VASP's OUTCAR for PbBr2, relaxed in r2SCAN+D3(BJ)
  FREE ENERGIE OF THE ION-ELECTRON SYSTEM (eV)
  ---------------------------------------------------
  free  energy   TOTEN  =      -344.68719001 eV
  energy  without entropy=     -344.68719001  energy(sigma->0) =     -344.68719001
 Edisp (eV)   -1.65514
  in kB      -0.49737    -0.50899    -0.34225    -0.00000     0.00000     0.00000
  external pressure =       -0.45 kB  Pullay stress =        0.00 kB
 VOLUME and BASIS-vectors are now :
 -----------------------------------------------------------------------------
  energy-cutoff  :      600.00
  volume of cell :      365.91
      direct lattice vectors                 reciprocal lattice vectors
     0.000000000 -4.732460525  0.000000000    -0.000000000 -0.211306570 -0.000000000
    -8.036601449  0.000000000  0.000000000    -0.124430707 -0.000000000 -0.000000000
     0.000000000  0.000000000 -9.620754357    -0.000000000 -0.000000000 -0.103941953
  length of vectors
     4.732460525  8.036601449  9.620754357     0.211306570  0.124430707  0.103941953

VASP's OUTCAR for PbBr2, relaxed in r2SCAN+D4
  FREE ENERGIE OF THE ION-ELECTRON SYSTEM (eV)
  ---------------------------------------------------
  free  energy   TOTEN  =      -344.36537733 eV
  energy  without entropy=     -344.36537733  energy(sigma->0) =     -344.36537733
  Edisp (eV):   -1.32194
  in kB      -0.45613    -0.49814    -0.26462     0.00000     0.00000     0.00000
  external pressure =       -0.41 kB  Pullay stress =        0.00 kB
 VOLUME and BASIS-vectors are now :
 -----------------------------------------------------------------------------
  energy-cutoff  :      600.00
  volume of cell :      368.78
      direct lattice vectors                 reciprocal lattice vectors
     0.000000000 -4.737736971  0.000000000    -0.000000000 -0.211071236 -0.000000000
    -8.061996905  0.000000000  0.000000000    -0.124038748 -0.000000000 -0.000000000
     0.000000000  0.000000000 -9.655051495    -0.000000000 -0.000000000 -0.103572726
  length of vectors
     4.737736971  8.061996905  9.655051495     0.211071236  0.124038748  0.103572726

VASP's OUTCAR for PbBr2, relaxed in r2SCAN+rVV10
  FREE ENERGIE OF THE ION-ELECTRON SYSTEM (eV)
  ---------------------------------------------------
  free  energy   TOTEN  =      -339.50847913 eV
  energy  without entropy=     -339.50847913  energy(sigma->0) =     -339.50847913
  in kB      -0.47178    -0.49438    -0.25709     0.00000     0.00000     0.00000
  external pressure =       -0.41 kB  Pullay stress =        0.00 kB
 VOLUME and BASIS-vectors are now :
 -----------------------------------------------------------------------------
  energy-cutoff  :      600.00
  volume of cell :      363.55
      direct lattice vectors                 reciprocal lattice vectors
     0.000000000 -4.735660240  0.000000000    -0.000000000 -0.211163798 -0.000000000
    -8.010985987  0.000000000  0.000000000    -0.124828579 -0.000000000 -0.000000000
     0.000000000  0.000000000 -9.582961428    -0.000000000 -0.000000000 -0.104351876
  length of vectors
     4.735660240  8.010985987  9.582961428     0.211163798  0.124828579  0.104351876

VASP's OUTCAR for Br, relaxed in r2SCAN+D3(BJ)
  FREE ENERGIE OF THE ION-ELECTRON SYSTEM (eV)
  ---------------------------------------------------
  free  energy   TOTEN  =       -53.47929951 eV
  energy  without entropy=      -53.47929951  energy(sigma->0) =      -53.47929951
 Edisp (eV)   -0.44271
  in kB      -0.00674    -0.33250    -0.80770     0.00000     0.00000     0.00000
  external pressure =       -0.38 kB  Pullay stress =        0.00 kB
 VOLUME and BASIS-vectors are now :
 -----------------------------------------------------------------------------
  energy-cutoff  :      600.00
  volume of cell :      125.02
      direct lattice vectors                 reciprocal lattice vectors
     3.429825266 -2.094165689  0.000000000     0.145780021 -0.238758567  0.000000000
     3.429825266  2.094165689  0.000000000     0.145780021  0.238758567 -0.000000000
     0.000000000  0.000000000  8.702851393    -0.000000000  0.000000000  0.114904869
  length of vectors
     4.018610617  4.018610617  8.702851393     0.279745363  0.279745363  0.114904869

VASP's OUTCAR for Br, relaxed in r2SCAN+D4
  FREE ENERGIE OF THE ION-ELECTRON SYSTEM (eV)
  ---------------------------------------------------
  free  energy   TOTEN  =       -53.41869334 eV
  energy  without entropy=      -53.41869334  energy(sigma->0) =      -53.41869334
  Edisp (eV):   -0.37869
  in kB       0.15550    -0.23244    -0.79236     0.00000     0.00000     0.00000
  external pressure =       -0.29 kB  Pullay stress =        0.00 kB
 VOLUME and BASIS-vectors are now :
 -----------------------------------------------------------------------------
  energy-cutoff  :      600.00
  volume of cell :      126.11
      direct lattice vectors                 reciprocal lattice vectors
     3.447337252 -2.098189783  0.000000000     0.145039479 -0.238300655  0.000000000
     3.447337252  2.098189783  0.000000000     0.145039479  0.238300655 -0.000000000
     0.000000000  0.000000000  8.717146119    -0.000000000  0.000000000  0.114716443
  length of vectors
     4.035657876  4.035657876  8.717146119     0.278968910  0.278968910  0.114716443

VASP's OUTCAR for Br, relaxed in r2SCAN+rVV10
  FREE ENERGIE OF THE ION-ELECTRON SYSTEM (eV)
  ---------------------------------------------------
  free  energy   TOTEN  =       -52.27275652 eV
  energy  without entropy=      -52.27275652  energy(sigma->0) =      -52.27275652
  in kB      -0.15714    -0.14878    -0.19940     0.00000     0.00000     0.00000
  external pressure =       -0.17 kB  Pullay stress =        0.00 kB
 VOLUME and BASIS-vectors are now :
 -----------------------------------------------------------------------------
  energy-cutoff  :      600.00
  volume of cell :      122.55
      direct lattice vectors                 reciprocal lattice vectors
     3.387499121 -2.085781555  0.000000000     0.147601514 -0.239718296  0.000000000
     3.387499121  2.085781555  0.000000000     0.147601514  0.239718296 -0.000000000
     0.000000000  0.000000000  8.672213814    -0.000000000  0.000000000  0.115310810
  length of vectors
     3.978144667  3.978144667  8.672213814     0.281515663  0.281515663  0.115310810

VASP's OUTCAR for TiBr4 (C2/c), relaxed in r2SCAN+D3(BJ)
  FREE ENERGIE OF THE ION-ELECTRON SYSTEM (eV)
  ---------------------------------------------------
  free  energy   TOTEN  =      -151.21090844 eV
  energy  without entropy=     -151.21090844  energy(sigma->0) =     -151.21090844
 Edisp (eV)   -1.24678
  in kB      -1.97370    -2.00512    -1.95494     0.00000     0.00000     0.00404
  external pressure =       -1.98 kB  Pullay stress =        0.00 kB
 VOLUME and BASIS-vectors are now :
 -----------------------------------------------------------------------------
  energy-cutoff  :      600.00
  volume of cell :      294.16
      direct lattice vectors                 reciprocal lattice vectors
    -0.055062630  0.000000000  6.317928692    -0.000064032 -0.000000000  0.158279164
     6.155565799 -3.781878672  0.002490238     0.081227015 -0.132209424  0.000707918
     6.155565799  3.781878672  0.002490238     0.081227015  0.132209424  0.000707918
  length of vectors
     6.318168632  7.224514018  7.224514018     0.158279177  0.155169781  0.155169781

VASP's OUTCAR for TiBr4 (C2/c), relaxed in r2SCAN+D4
  FREE ENERGIE OF THE ION-ELECTRON SYSTEM (eV)
  ---------------------------------------------------
  free  energy   TOTEN  =      -150.84619654 eV
  energy  without entropy=     -150.84619654  energy(sigma->0) =     -150.84619654
  Edisp (eV):   -0.86115
  in kB      -1.60958    -1.63747    -1.65975     0.00000     0.00000     0.00632
  external pressure =       -1.64 kB  Pullay stress =        0.00 kB
 VOLUME and BASIS-vectors are now :
 -----------------------------------------------------------------------------
  energy-cutoff  :      600.00
  volume of cell :      300.01
      direct lattice vectors                 reciprocal lattice vectors
    -0.057467502  0.000000000  6.332006837    -0.000016548  0.000000000  0.157927664
     6.210464950 -3.814529582  0.000650728     0.080509194 -0.131077762  0.000730679
     6.210464950  3.814529582  0.000650728     0.080509194  0.131077762  0.000730679
  length of vectors
     6.332267611  7.288381936  7.288381936     0.157927665  0.153829918  0.153829918

VASP's OUTCAR for TiBr4 (C2/c), relaxed in r2SCAN+rVV10
  FREE ENERGIE OF THE ION-ELECTRON SYSTEM (eV)
  ---------------------------------------------------
  free  energy   TOTEN  =      -147.74765674 eV
  energy  without entropy=     -147.74765674  energy(sigma->0) =     -147.74765674
  in kB      -1.86863    -1.76924    -1.91596    -0.00000     0.00000     0.08628
  external pressure =       -1.85 kB  Pullay stress =        0.00 kB
 VOLUME and BASIS-vectors are now :
 -----------------------------------------------------------------------------
  energy-cutoff  :      600.00
  volume of cell :      292.37
      direct lattice vectors                 reciprocal lattice vectors
    -0.055047230 -0.000000000  6.312685889     0.000061185  0.000000000  0.158411710
     6.140911790 -3.771034419 -0.002371871     0.081421408 -0.132589615  0.000710003
     6.140911790  3.771034419 -0.002371871     0.081421408  0.132589615  0.000710003
  length of vectors
     6.312925893  7.206351631  7.206351631     0.158411722  0.155595487  0.155595487

VASP's OUTCAR for TiBr4 (P2_1/c), relaxed in r2SCAN+D3(BJ)
  FREE ENERGIE OF THE ION-ELECTRON SYSTEM (eV)
  ---------------------------------------------------
  free  energy   TOTEN  =      -302.52257875 eV
  energy  without entropy=     -302.52257875  energy(sigma->0) =     -302.52257875
 Edisp (eV)   -2.12814
  in kB      -1.55745    -1.54549    -1.56433     0.00000     0.00000    -0.00366
  external pressure =       -1.56 kB  Pullay stress =        0.00 kB
 VOLUME and BASIS-vectors are now :
 -----------------------------------------------------------------------------
  energy-cutoff  :      600.00
  volume of cell :      693.07
      direct lattice vectors                 reciprocal lattice vectors
     0.000000000 -6.811898961  0.000000000     0.000000000 -0.146801943  0.000000000
   -10.187628360  0.000000000  0.003702279    -0.098165715  0.000000000 -0.020479119
     2.083636466  0.000000000 -9.987815531    -0.000036388  0.000000000 -0.100129585
  length of vectors
     6.811898961 10.187629033 10.202842742     0.146801943  0.100279120  0.100129591

VASP's OUTCAR for TiBr4 (P2_1/c), relaxed in r2SCAN+D4
  FREE ENERGIE OF THE ION-ELECTRON SYSTEM (eV)
  ---------------------------------------------------
  free  energy   TOTEN  =      -302.09343571 eV
  energy  without entropy=     -302.09343571  energy(sigma->0) =     -302.09343571
  Edisp (eV):   -1.65935
  in kB      -1.58059    -1.56947    -1.58797     0.00000     0.00000    -0.00576
  external pressure =       -1.58 kB  Pullay stress =        0.00 kB
 VOLUME and BASIS-vectors are now :
 -----------------------------------------------------------------------------
  energy-cutoff  :      600.00
  volume of cell :      707.21
      direct lattice vectors                 reciprocal lattice vectors
     0.000000000 -6.854953196  0.000000000     0.000000000 -0.145879917  0.000000000
   -10.258721618  0.000000000  0.000799296    -0.097479615 -0.000000000 -0.020309742
     2.095307499 -0.000000000-10.056738502    -0.000007748 -0.000000000 -0.099437430
  length of vectors
     6.854953196 10.258721649 10.272696959     0.145879917  0.099572893  0.099437431

VASP's OUTCAR for TiBr4 (P2_1/c), relaxed in r2SCAN+rVV10
  FREE ENERGIE OF THE ION-ELECTRON SYSTEM (eV)
  ---------------------------------------------------
  free  energy   TOTEN  =      -295.48007352 eV
  energy  without entropy=     -295.48007352  energy(sigma->0) =     -295.48007352
  in kB      -2.11503    -2.12753    -2.10292     0.00000     0.00000    -0.00597
  external pressure =       -2.12 kB  Pullay stress =        0.00 kB
 VOLUME and BASIS-vectors are now :
 -----------------------------------------------------------------------------
  energy-cutoff  :      600.00
  volume of cell :      684.83
      direct lattice vectors                 reciprocal lattice vectors
     0.000000000 -6.785642874 -0.000000000    -0.000000000 -0.147369972  0.000000000
   -10.149567082  0.000000000 -0.012239059    -0.098501467  0.000000000 -0.020651494
     2.084228991 -0.000000000 -9.941150845     0.000121270  0.000000000 -0.100566550
  length of vectors
     6.785642874 10.149574461 10.157287561     0.147369972  0.100643048  0.100566623

VASP's OUTCAR for Br2 gas, relaxed in r2SCAN+D3(BJ)
  FREE ENERGIE OF THE ION-ELECTRON SYSTEM (eV)
  ---------------------------------------------------
  free  energy   TOTEN  =       -26.17128034 eV
  energy  without entropy=      -26.17128034  energy(sigma->0) =      -26.17128034
 Edisp (eV)   -0.00913
  in kB       0.00141     0.00018    -0.00228     0.00012    -0.00093     0.00048
  external pressure =       -0.00 kB  Pullay stress =        0.00 kB
 VOLUME and BASIS-vectors are now :
 -----------------------------------------------------------------------------
  energy-cutoff  :      600.00
  volume of cell :     1939.17
      direct lattice vectors                 reciprocal lattice vectors
    12.129760000  0.000000000  0.000000000     0.082441862 -0.000000000 -0.000000000
     0.000000000 12.331460000 -0.000000000    -0.000000000  0.081093399  0.000000000
     0.000000000 -0.000000000 12.964280000    -0.000000000  0.000000000  0.077135020
  length of vectors
    12.129760000 12.331460000 12.964280000     0.082441862  0.081093399  0.077135020

VASP's OUTCAR for Br2 gas, relaxed in r2SCAN+D4
  FREE ENERGIE OF THE ION-ELECTRON SYSTEM (eV)
  ---------------------------------------------------
  free  energy   TOTEN  =       -26.17000990 eV
  energy  without entropy=      -26.17000990  energy(sigma->0) =      -26.17000990
  Edisp (eV):   -0.00786
  in kB       0.00147     0.00021    -0.00237     0.00011    -0.00091     0.00046
  external pressure =       -0.00 kB  Pullay stress =        0.00 kB
 VOLUME and BASIS-vectors are now :
 -----------------------------------------------------------------------------
  energy-cutoff  :      600.00
  volume of cell :     1939.17
      direct lattice vectors                 reciprocal lattice vectors
    12.129760000  0.000000000  0.000000000     0.082441862 -0.000000000 -0.000000000
     0.000000000 12.331460000 -0.000000000    -0.000000000  0.081093399  0.000000000
     0.000000000 -0.000000000 12.964280000    -0.000000000  0.000000000  0.077135020
  length of vectors
    12.129760000 12.331460000 12.964280000     0.082441862  0.081093399  0.077135020

VASP's OUTCAR for Br2 gas, relaxed in r2SCAN+rVV10
  FREE ENERGIE OF THE ION-ELECTRON SYSTEM (eV)
  ---------------------------------------------------
  free  energy   TOTEN  =       -25.52657119 eV
  energy  without entropy=      -25.52657119  energy(sigma->0) =      -25.52657119
  in kB       0.00207     0.00216     0.00386    -0.00071     0.00210    -0.00109
  external pressure =        0.00 kB  Pullay stress =        0.00 kB
 VOLUME and BASIS-vectors are now :
 -----------------------------------------------------------------------------
  energy-cutoff  :      600.00
  volume of cell :     1939.17
      direct lattice vectors                 reciprocal lattice vectors
    12.129760000  0.000000000  0.000000000     0.082441862 -0.000000000 -0.000000000
     0.000000000 12.331460000 -0.000000000    -0.000000000  0.081093399  0.000000000
     0.000000000 -0.000000000 12.964280000    -0.000000000  0.000000000  0.077135020
  length of vectors
    12.129760000 12.331460000 12.964280000     0.082441862  0.081093399  0.077135020

VASP's OUTCAR for SnBr4 gas, relaxed in r2SCAN+D3(BJ)
  FREE ENERGIE OF THE ION-ELECTRON SYSTEM (eV)
  ---------------------------------------------------
  free  energy   TOTEN  =       -81.51388617 eV
  energy  without entropy=      -81.51388617  energy(sigma->0) =      -81.51388617
 Edisp (eV)   -0.07829
  in kB      -0.01128    -0.00911    -0.00968     0.00033     0.00025     0.00040
  external pressure =       -0.01 kB  Pullay stress =        0.00 kB
 VOLUME and BASIS-vectors are now :
 -----------------------------------------------------------------------------
  energy-cutoff  :      600.00
  volume of cell :     3365.09
      direct lattice vectors                 reciprocal lattice vectors
    14.705890000  0.000000000  0.000000000     0.067999965 -0.000000000 -0.000000000
     0.000000000 14.779990000  0.000000000     0.000000000  0.067659044 -0.000000000
     0.000000000  0.000000000 15.482140000     0.000000000 -0.000000000  0.064590554
  length of vectors
    14.705890000 14.779990000 15.482140000     0.067999965  0.067659044  0.064590554

VASP's OUTCAR for SnBr4 gas, relaxed in r2SCAN+D4
  FREE ENERGIE OF THE ION-ELECTRON SYSTEM (eV)
  ---------------------------------------------------
  free  energy   TOTEN  =       -81.50183595 eV
  energy  without entropy=      -81.50183595  energy(sigma->0) =      -81.50183595
  Edisp (eV):   -0.06624
  in kB      -0.01140    -0.00925    -0.00981     0.00034     0.00025     0.00041
  external pressure =       -0.01 kB  Pullay stress =        0.00 kB
 VOLUME and BASIS-vectors are now :
 -----------------------------------------------------------------------------
  energy-cutoff  :      600.00
  volume of cell :     3365.09
      direct lattice vectors                 reciprocal lattice vectors
    14.705890000  0.000000000  0.000000000     0.067999965 -0.000000000 -0.000000000
     0.000000000 14.779990000  0.000000000     0.000000000  0.067659044 -0.000000000
     0.000000000  0.000000000 15.482140000     0.000000000 -0.000000000  0.064590554
  length of vectors
    14.705890000 14.779990000 15.482140000     0.067999965  0.067659044  0.064590554

VASP's OUTCAR for SnBr4 gas, relaxed in r2SCAN+rVV10
  FREE ENERGIE OF THE ION-ELECTRON SYSTEM (eV)
  ---------------------------------------------------
  free  energy   TOTEN  =       -79.63342142 eV
  energy  without entropy=      -79.63342142  energy(sigma->0) =      -79.63342142
  in kB       0.01146     0.01207     0.01210    -0.00011     0.00019     0.00057
  external pressure =        0.01 kB  Pullay stress =        0.00 kB
 VOLUME and BASIS-vectors are now :
 -----------------------------------------------------------------------------
  energy-cutoff  :      600.00
  volume of cell :     3365.09
      direct lattice vectors                 reciprocal lattice vectors
    14.705890000  0.000000000  0.000000000     0.067999965 -0.000000000 -0.000000000
     0.000000000 14.779990000  0.000000000     0.000000000  0.067659044 -0.000000000
     0.000000000  0.000000000 15.482140000     0.000000000 -0.000000000  0.064590554
  length of vectors
    14.705890000 14.779990000 15.482140000     0.067999965  0.067659044  0.064590554

VASP's OUTCAR for TiBr4 gas, relaxed in r2SCAN+D3(BJ)
  FREE ENERGIE OF THE ION-ELECTRON SYSTEM (eV)
  ---------------------------------------------------
  free  energy   TOTEN  =       -74.96751324 eV
  energy  without entropy=      -74.96751324  energy(sigma->0) =      -74.96751324
 Edisp (eV)   -0.08083
  in kB      -0.10618    -0.10579    -0.10521     0.00026     0.00003    -0.00071
  external pressure =       -0.11 kB  Pullay stress =        0.00 kB
 VOLUME and BASIS-vectors are now :
 -----------------------------------------------------------------------------
  energy-cutoff  :      600.00
  volume of cell :     2781.95
      direct lattice vectors                 reciprocal lattice vectors
    13.763590000  0.000000000  0.000000000     0.072655463 -0.000000000 -0.000000000
     0.000000000 14.066040000 -0.000000000     0.000000000  0.071093215  0.000000000
     0.000000000 -0.000000000 14.369660000     0.000000000  0.000000000  0.069591069
  length of vectors
    13.763590000 14.066040000 14.369660000     0.072655463  0.071093215  0.069591069

VASP's OUTCAR for TiBr4 gas, relaxed in r2SCAN+D4
  FREE ENERGIE OF THE ION-ELECTRON SYSTEM (eV)
  ---------------------------------------------------
  free  energy   TOTEN  =       -74.95059354 eV
  energy  without entropy=      -74.95059354  energy(sigma->0) =      -74.95059354
  Edisp (eV):   -0.06391
  in kB      -0.10596    -0.10559    -0.10502     0.00025     0.00003    -0.00072
  external pressure =       -0.11 kB  Pullay stress =        0.00 kB
 VOLUME and BASIS-vectors are now :
 -----------------------------------------------------------------------------
  energy-cutoff  :      600.00
  volume of cell :     2781.95
      direct lattice vectors                 reciprocal lattice vectors
    13.763590000  0.000000000  0.000000000     0.072655463 -0.000000000 -0.000000000
     0.000000000 14.066040000 -0.000000000     0.000000000  0.071093215  0.000000000
     0.000000000 -0.000000000 14.369660000     0.000000000  0.000000000  0.069591069
  length of vectors
    13.763590000 14.066040000 14.369660000     0.072655463  0.071093215  0.069591069

VASP's OUTCAR for TiBr4 gas, relaxed in r2SCAN+rVV10
  FREE ENERGIE OF THE ION-ELECTRON SYSTEM (eV)
  ---------------------------------------------------
  free  energy   TOTEN  =       -73.21799623 eV
  energy  without entropy=      -73.21799623  energy(sigma->0) =      -73.21799623
  in kB      -0.11164    -0.10967    -0.11024    -0.00004    -0.00056    -0.00267
  external pressure =       -0.11 kB  Pullay stress =        0.00 kB
 VOLUME and BASIS-vectors are now :
 -----------------------------------------------------------------------------
  energy-cutoff  :      600.00
  volume of cell :     2781.95
      direct lattice vectors                 reciprocal lattice vectors
    13.763590000  0.000000000 -0.000000000     0.072655463 -0.000000000 -0.000000000
     0.000000000 14.066040000  0.000000000    -0.000000000  0.071093215 -0.000000000
     0.000000000  0.000000000 14.369660000     0.000000000 -0.000000000  0.069591069
  length of vectors
    13.763590000 14.066040000 14.369660000     0.072655463  0.071093215  0.069591069
